# A shear to the peak of the stress for Au: GeRh8Au3

Its self-consistent runs, the preliminary ones and those for corrections included. Energies and band edges depend on the cutoff and k-points, and different programs and functionals share no zero
| Program | Functional | Cutoff (eV) | Cell | Å³/atom | k-points | Energy (eV) | Pressure (GPa) | Largest force (eV/Å) |
| --- | --- | --- | --- | --- | --- | --- | --- | --- |
| Our DFT code | r2scan+rvv10 | 500 | Au1 | 17.226 | 165 | −13160.47395 | −0.000 | 0.0000 |
| Our DFT code | r2scan+rvv10 | 500 | Au1 | 17.226 | 364 | −13160.47307 | −0.001 | 0.0000 |
| Our DFT code | r2scan+rvv10 | 500 | Au1 | 17.226 | 5700 | −13160.47631 | 0.048 | 0.0000 |
| Our DFT code | r2scan+rvv10 | 500 | Au1 | 17.398 | 5700 | −13160.47518 | −1.558 | 0.0000 |
| Our DFT code | r2scan+rvv10 | 500 | Au1 | 17.398 | 5700 | −13160.47520 | −1.557 | 0.0000 |
| Our DFT code | r2scan+rvv10 | 500 | Au1 | 17.398 | 5700 | −13160.47534 | −1.567 | 0.0000 |
| Our DFT code | r2scan+rvv10 | 500 | Au1 | 17.231 | 5700 | −13160.47631 | 0.001 | 0.0000 |
| Our DFT code | r2scan+rvv10 | 500 | Au1 | 17.246 | 5700 | −13160.47125 | 0.182 | 0.0000 |
| Our DFT code | r2scan+rvv10 | 500 | Au1 | 17.263 | 5700 | −13160.47143 | 0.031 | 0.0000 |
| Our DFT code | r2scan+rvv10 | 500 | Au1 | 17.266 | 5700 | −13160.47143 | −0.001 | 0.0000 |
| Our DFT code | r2scan+rvv10 | 500 | Au1 | 17.236 | 5700 | −13160.47509 | 0.022 | 0.0000 |
| Our DFT code | r2scan+rvv10 | 500 | Au1 | 17.238 | 5700 | −13160.47509 | 0.005 | 0.0000 |
| Our DFT code | r2scan+rvv10 | 500 | Au1 | 17.245 | 5700 | −13160.47335 | 0.058 | 0.0000 |
| Our DFT code | r2scan+rvv10 | 500 | Au1 | 17.251 | 5700 | −13160.47336 | −0.000 | 0.0000 |
| Our DFT code | r2scan+rvv10 | 500 | Au1 | 17.264 | 5700 | −13160.47143 | 0.019 | 0.0000 |
| Our DFT code | r2scan+rvv10 | 500 | Au1 | 17.266 | 5700 | −13160.47143 | 0.001 | 0.0000 |
| Our DFT code | r2scan+rvv10 | 500 | Au1 | 17.280 | 5700 | −13160.46938 | 0.014 | 0.0000 |
| Our DFT code | r2scan+rvv10 | 500 | Au1 | 17.282 | 5700 | −13160.46938 | −0.003 | 0.0000 |
| Our DFT code | r2scan+rvv10 | 500 | Au1 | 17.298 | 5700 | −13160.46716 | 0.016 | 0.0000 |
| Our DFT code | r2scan+rvv10 | 500 | Au1 | 17.299 | 5700 | −13160.46716 | −0.000 | 0.0000 |
| Our DFT code | r2scan+rvv10 | 500 | Au1 | 17.317 | 5700 | −13160.46471 | 0.036 | 0.0000 |
| Our DFT code | r2scan+rvv10 | 500 | Au1 | 17.320 | 5700 | −13160.46470 | 0.001 | 0.0000 |
| Our DFT code | r2scan+rvv10 | 500 | Au1 | 17.341 | 5700 | −13160.46210 | 0.046 | 0.0000 |
| Our DFT code | r2scan+rvv10 | 500 | Au1 | 17.346 | 5700 | −13160.46206 | 0.001 | 0.0000 |
| Our DFT code | r2scan+rvv10 | 500 | Au1 | 17.370 | 5700 | −13160.45959 | 0.048 | 0.0000 |
| Our DFT code | r2scan+rvv10 | 500 | Au1 | 17.375 | 5700 | −13160.45960 | −0.005 | 0.0000 |
| Our DFT code | r2scan+rvv10 | 500 | Au1 | 17.360 | 5700 | −13160.46080 | −0.006 | 0.0000 |
| Our DFT code | r2scan+rvv10 | 500 | Au1 | 17.360 | 5700 | −13160.46079 | 0.001 | 0.0000 |
